# A search under pressure: NaFeCuO2

DFT here is VASP in r²SCAN+rVV10.

S359 at 5 GPa, as DFT relaxed it:
Cm; a 15.259, b 2.965, c 14.375, α 90.0, β 98.0, γ 90.0
Na 2a 0.931 0.000 0.005
Na 2a 0.772 0.000 0.648
Na 2a 0.599 0.000 0.007
Na 2a 0.941 0.500 0.631
Na 2a 0.764 0.500 0.007
Na 2a 0.601 0.500 0.641
Fe 2a 0.518 0.500 0.821
Fe 2a 0.510 0.000 0.184
Fe 2a 0.684 0.000 0.824
Fe 2a 0.680 0.500 0.197
Fe 2a 0.852 0.500 0.822
Fe 2a 0.842 0.000 0.187
Cu 2a 0.847 0.000 0.473
Cu 2a 0.827 0.500 0.332
Cu 2a 0.588 0.000 0.476
Cu 2a 0.973 0.000 0.389
Cu 2a 0.718 0.500 0.491
Cu 2a 0.710 0.000 0.365
O 2a 0.639 0.500 0.900
O 2a 0.556 0.500 0.111
O 2a 0.979 0.000 0.518
O 2a 0.563 0.000 0.743
O 2a 0.806 0.000 0.899
O 2a 0.725 0.000 0.120
O 2a 0.959 0.000 0.262
O 2a 0.729 0.500 0.745
O 2a 0.973 0.500 0.898
O 2a 0.889 0.500 0.110
O 2a 0.624 0.000 0.263
O 2a 0.897 0.000 0.741
Na has 3 to 6 O at 2.18–2.39 Å; Fe has 4 to 6 O at 1.91–2.11 Å; Cu has 0 to 2 O at 1.81–2.79 Å; Cu–Cu contacts of 2.33–2.50 Å.

VASP's OSZICAR for S359 at 5 GPa, and the stress from its OUTCAR, to which the script adds a correction for the finite basis (the Pulay stress):
       N       E                     dE             d eps       ncg     rms          rms(c)
DAV:   1     0.807042288824E+04    0.80704E+04   -0.11537E+05 71784   0.369E+03
DAV:   2     0.207302835367E+04   -0.59974E+04   -0.55395E+04 73760   0.130E+03
DAV:   3     0.140377694230E+03   -0.19327E+04   -0.18197E+04103958   0.898E+02
DAV:   4    -0.292255894418E+03   -0.43263E+03   -0.38823E+03115420   0.495E+02
DAV:   5    -0.394045177141E+03   -0.10179E+03   -0.94578E+02117464   0.319E+02
DAV:   6    -0.419115582455E+03   -0.25070E+02   -0.24159E+02118192   0.143E+02    0.662E+01
DAV:   7    -0.290113099465E+03    0.12900E+03   -0.23412E+02115280   0.253E+02    0.522E+01
DAV:   8    -0.288205794451E+03    0.19073E+01   -0.89712E+01111344   0.206E+02    0.431E+01
DAV:   9    -0.280231736915E+03    0.79741E+01   -0.33313E+01117920   0.625E+01    0.299E+01
DAV:  10    -0.279893505908E+03    0.33823E+00   -0.92189E+00116464   0.448E+01    0.246E+01
DAV:  11    -0.280283350893E+03   -0.38984E+00   -0.34098E+00115720   0.346E+01    0.202E+01
DAV:  12    -0.280229904349E+03    0.53447E-01   -0.37386E+00110652   0.360E+01    0.108E+01
DAV:  13    -0.280359870622E+03   -0.12997E+00   -0.20717E+00117680   0.266E+01    0.843E+00
DAV:  14    -0.280470768427E+03   -0.11090E+00   -0.55707E-01107428   0.148E+01    0.579E+00
DAV:  15    -0.280499731958E+03   -0.28964E-01   -0.33568E-01 99528   0.153E+01    0.317E+00
DAV:  16    -0.280463312475E+03    0.36419E-01   -0.24174E-01111918   0.125E+01    0.225E+00
DAV:  17    -0.280479479961E+03   -0.16167E-01   -0.10412E-01114744   0.549E+00    0.134E+00
DAV:  18    -0.280477074799E+03    0.24052E-02   -0.21886E-02107248   0.351E+00    0.842E-01
DAV:  19    -0.280473794100E+03    0.32807E-02   -0.15045E-02103176   0.222E+00    0.427E-01
DAV:  20    -0.280472649712E+03    0.11444E-02   -0.51759E-03108384   0.156E+00    0.203E-01
DAV:  21    -0.280472470859E+03    0.17885E-03   -0.25401E-03112168   0.887E-01    0.137E-01
DAV:  22    -0.280472533598E+03   -0.62739E-04   -0.82861E-04111336   0.354E-01    0.962E-02
DAV:  23    -0.280472475352E+03    0.58246E-04   -0.12621E-04 93032   0.224E-01    0.671E-02
DAV:  24    -0.280472509959E+03   -0.34608E-04   -0.12036E-04 87008   0.243E-01    0.355E-02
DAV:  25    -0.280472535158E+03   -0.25199E-04   -0.54989E-05 63224   0.107E-01    0.214E-02
DAV:  26    -0.280472541180E+03   -0.60213E-05   -0.13133E-05 41824   0.705E-02
   1 F= -.28047254E+03 E0= -.28045556E+03  d E =-.339584E-01  mag=    27.8293
  in kB      37.37489    37.47454    36.20184     0.00000    -0.00000     0.04232
  external pressure =       37.02 kB  Pullay stress =        0.00 kB

S79 at 5 GPa, as DFT relaxed it:
Pnma; a 6.133, b 2.933, c 12.473, α 90.0, β 90.0, γ 90.0
Na 4c 0.636 0.750 0.917
Fe 4c 0.130 0.750 0.889
Cu 4c 0.617 0.750 0.248
O 4c 0.088 0.750 0.104
O 4c 0.648 0.750 0.100
Na has 5 O at 2.26–2.28 Å; Fe has 4 O at 1.99–2.01 Å; Cu has 2 O at 1.85–1.86 Å.

VASP's OSZICAR for S79 at 5 GPa, and the stress from its OUTCAR, to which the script adds a correction for the finite basis (the Pulay stress):
       N       E                     dE             d eps       ncg     rms          rms(c)
DAV:   1     0.501386437490E+04    0.50139E+04   -0.81794E+04 18304   0.358E+03
DAV:   2     0.113326497336E+04   -0.38806E+04   -0.36092E+04 18880   0.126E+03
DAV:   3    -0.366150458415E+01   -0.11369E+04   -0.10664E+04 26720   0.862E+02
DAV:   4    -0.224275132910E+03   -0.22061E+03   -0.20215E+03 28152   0.416E+02
DAV:   5    -0.268425196019E+03   -0.44150E+02   -0.42204E+02 28800   0.239E+02
DAV:   6    -0.279278844761E+03   -0.10854E+02   -0.10561E+02 28800   0.118E+02    0.566E+01
DAV:   7    -0.187017060949E+03    0.92262E+02   -0.17989E+02 27656   0.253E+02    0.236E+01
DAV:   8    -0.186166187161E+03    0.85087E+00   -0.35138E+01 28496   0.853E+01    0.269E+01
DAV:   9    -0.186462351800E+03   -0.29616E+00   -0.97365E+00 27864   0.369E+01    0.201E+01
DAV:  10    -0.186522287904E+03   -0.59936E-01   -0.27716E+00 28152   0.196E+01    0.164E+01
DAV:  11    -0.186692439806E+03   -0.17015E+00   -0.29586E+00 24768   0.207E+01    0.616E+00
DAV:  12    -0.186867545484E+03   -0.17511E+00   -0.79974E-01 26680   0.133E+01    0.323E+00
DAV:  13    -0.186888871981E+03   -0.21326E-01   -0.16704E-01 27792   0.633E+00    0.164E+00
DAV:  14    -0.186891978026E+03   -0.31060E-02   -0.31562E-02 28360   0.222E+00    0.122E+00
DAV:  15    -0.186895067714E+03   -0.30897E-02   -0.13587E-02 28632   0.134E+00    0.628E-01
DAV:  16    -0.186893053210E+03    0.20145E-02   -0.13622E-02 23704   0.269E+00    0.336E-01
DAV:  17    -0.186893826417E+03   -0.77321E-03   -0.25229E-03 28272   0.958E-01    0.194E-01
DAV:  18    -0.186894317885E+03   -0.49147E-03   -0.15455E-03 26760   0.528E-01    0.892E-02
DAV:  19    -0.186894385268E+03   -0.67383E-04   -0.23706E-04 26208   0.211E-01    0.513E-02
DAV:  20    -0.186894504383E+03   -0.11911E-03   -0.16714E-04 20520   0.174E-01    0.433E-02
DAV:  21    -0.186894524351E+03   -0.19968E-04   -0.71101E-05 19176   0.107E-01    0.302E-02
DAV:  22    -0.186894527090E+03   -0.27391E-05   -0.29864E-05 12008   0.780E-02
   1 F= -.18689453E+03 E0= -.18689453E+03  d E =-.248935E-10  mag=    15.9999
  in kB      33.23107    32.78063    33.54485     0.00000     0.00000     0.00000
  external pressure =       33.19 kB  Pullay stress =        0.00 kB

S273 at 5 GPa, as DFT relaxed it:
C2/c; a 15.156, b 2.988, c 12.146, α 90.0, β 126.9, γ 90.0
Na 8f 0.036 0.233 0.131
Fe 8f 0.791 0.754 0.380
Cu 8f 0.146 0.740 0.392
O 8f 0.676 0.224 0.265
O 8f 0.602 0.763 0.004
Na has 5 O at 2.27–2.30 Å; Fe has 5 O at 2.00–2.13 Å; Cu has 2 O at 1.84–1.85 Å.

VASP's OSZICAR for S273 at 5 GPa, and the stress from its OUTCAR, to which the script adds a correction for the finite basis (the Pulay stress):
       N       E                     dE             d eps       ncg     rms          rms(c)
DAV:   1     0.504098489916E+04    0.50410E+04   -0.81499E+04 67512   0.361E+03
DAV:   2     0.114912989273E+04   -0.38919E+04   -0.36173E+04 69720   0.127E+03
DAV:   3    -0.523242399140E-02   -0.11491E+04   -0.10800E+04 98544   0.865E+02
DAV:   4    -0.223014553369E+03   -0.22301E+03   -0.20357E+03104288   0.417E+02
DAV:   5    -0.267117293894E+03   -0.44103E+02   -0.42203E+02106552   0.240E+02
DAV:   6    -0.277849286818E+03   -0.10732E+02   -0.10461E+02106560   0.117E+02    0.539E+01
DAV:   7    -0.187409693437E+03    0.90440E+02   -0.15451E+02102704   0.243E+02    0.226E+01
DAV:   8    -0.186347954261E+03    0.10617E+01   -0.33114E+01104936   0.689E+01    0.244E+01
DAV:   9    -0.186496137825E+03   -0.14818E+00   -0.89433E+00103848   0.348E+01    0.180E+01
DAV:  10    -0.186371285840E+03    0.12485E+00   -0.22872E+00 98976   0.259E+01    0.145E+01
DAV:  11    -0.186487056224E+03   -0.11577E+00   -0.26714E+00 96728   0.184E+01    0.352E+00
DAV:  12    -0.186551135050E+03   -0.64079E-01   -0.62232E-01 97256   0.125E+01    0.225E+00
DAV:  13    -0.186565990807E+03   -0.14856E-01   -0.10849E-01106448   0.420E+00    0.144E+00
DAV:  14    -0.186572966454E+03   -0.69756E-02   -0.29751E-02104784   0.271E+00    0.113E+00
DAV:  15    -0.186581266603E+03   -0.83001E-02   -0.79500E-02105368   0.442E+00    0.594E-01
DAV:  16    -0.186583884546E+03   -0.26179E-02   -0.11740E-02104144   0.128E+00    0.368E-01
DAV:  17    -0.186586566952E+03   -0.26824E-02   -0.60946E-03104696   0.119E+00    0.290E-01
DAV:  18    -0.186588893477E+03   -0.23265E-02   -0.66514E-03102976   0.119E+00    0.194E-01
DAV:  19    -0.186590676256E+03   -0.17828E-02   -0.10603E-02101688   0.140E+00    0.119E-01
DAV:  20    -0.186591312058E+03   -0.63580E-03   -0.26167E-03101504   0.728E-01    0.976E-02
DAV:  21    -0.186591572121E+03   -0.26006E-03   -0.14674E-03 98944   0.539E-01    0.638E-02
DAV:  22    -0.186591659297E+03   -0.87177E-04   -0.25316E-03 96896   0.759E-01    0.467E-02
DAV:  23    -0.186591735846E+03   -0.76548E-04   -0.40434E-04 99568   0.207E-01    0.331E-02
DAV:  24    -0.186591714807E+03    0.21038E-04   -0.11725E-04 65776   0.179E-01    0.241E-02
DAV:  25    -0.186591702573E+03    0.12234E-04   -0.29392E-05 45664   0.923E-02    0.172E-02
DAV:  26    -0.186591708044E+03   -0.54707E-05   -0.85213E-06 38416   0.584E-02
   1 F= -.18659171E+03 E0= -.18658552E+03  d E =-.123790E-01  mag=    16.0000
  in kB      32.66838    32.51470    31.97171     0.00000     0.00000    -0.11555
  external pressure =       32.38 kB  Pullay stress =        0.00 kB

Cu at 5 GPa, as DFT relaxed it:
Fm-3m; a 3.525, b 3.525, c 3.525, α 90.0, β 90.0, γ 90.0
Cu 4a 0.000 0.000 0.000
Cu has 12 neighbours at 2.49 Å.

VASP's OSZICAR for Cu at 5 GPa, and the stress from its OUTCAR, to which the script adds a correction for the finite basis (the Pulay stress):
       N       E                     dE             d eps       ncg     rms          rms(c)
DAV:   1    -0.106142072829E+02   -0.10614E+02   -0.62123E-01  6008   0.832E+00    0.309E+00
DAV:   2    -0.105626670377E+02    0.51540E-01   -0.90402E-01  7300   0.104E+01    0.150E+00
DAV:   3    -0.105411934043E+02    0.21474E-01   -0.14431E-01  7244   0.390E+00    0.904E-02
DAV:   4    -0.105416354437E+02   -0.44204E-03   -0.14207E-03  7144   0.237E-01    0.389E-02
DAV:   5    -0.105416464194E+02   -0.10976E-04   -0.19030E-05  6572   0.539E-02    0.213E-02
DAV:   6    -0.105416405487E+02    0.58707E-05   -0.31759E-05  7156   0.484E-02    0.132E-03
DAV:   7    -0.105416407916E+02   -0.24288E-06   -0.40988E-07  6712   0.533E-03
   1 F= -.10541641E+02 E0= -.10540886E+02  d E =-.151018E-02
  in kB      37.85375    37.85375    37.85375    -0.00000    -0.00000     0.00000
  external pressure =       37.85 kB  Pullay stress =        0.00 kB

NaFeO2 at 5 GPa, as DFT relaxed it:
R-3m; a 2.980, b 2.980, c 15.685, α 90.0, β 90.0, γ 120.0
Na 3a 0.000 0.000 0.000
Fe 3b 0.333 0.667 0.167
O 6c 0.000 0.000 0.236
Na has 6 O at 2.30 Å; Fe has 6 O at 2.04 Å.

VASP's OSZICAR for NaFeO2 at 5 GPa, and the stress from its OUTCAR, to which the script adds a correction for the finite basis (the Pulay stress):
       N       E                     dE             d eps       ncg     rms          rms(c)
DAV:   1     0.475176546972E+03    0.47518E+03   -0.20506E+04 24752   0.265E+03
DAV:   2    -0.509319342511E+01   -0.48027E+03   -0.44116E+03 23560   0.926E+02
DAV:   3    -0.554338477100E+02   -0.50341E+02   -0.49563E+02 26400   0.283E+02
DAV:   4    -0.575992443914E+02   -0.21654E+01   -0.21622E+01 24336   0.489E+01
DAV:   5    -0.577021687609E+02   -0.10292E+00   -0.10291E+00 22176   0.109E+01
DAV:   6    -0.577142744481E+02   -0.12106E-01   -0.12105E-01 23928   0.424E+00    0.223E+01
DAV:   7    -0.384274012224E+02    0.19287E+02   -0.19140E+01 21648   0.155E+02    0.120E+01
DAV:   8    -0.371043583156E+02    0.13230E+01   -0.59332E+00 28848   0.896E+01    0.885E+00
DAV:   9    -0.372285419194E+02   -0.12418E+00   -0.57948E-01 24056   0.172E+01    0.846E+00
DAV:  10    -0.371935247584E+02    0.35017E-01   -0.28130E-01 20176   0.215E+01    0.465E+00
DAV:  11    -0.372147632991E+02   -0.21239E-01   -0.10623E-01 24984   0.686E+00    0.179E+00
DAV:  12    -0.372193643195E+02   -0.46010E-02   -0.84139E-03 27128   0.251E+00    0.902E-01
DAV:  13    -0.372193334259E+02    0.30894E-04   -0.38119E-03 24528   0.223E+00    0.289E-01
DAV:  14    -0.372194864602E+02   -0.15303E-03   -0.60153E-04 25008   0.121E+00    0.154E-01
DAV:  15    -0.372194606630E+02    0.25797E-04   -0.37786E-04 21488   0.506E-01    0.330E-02
DAV:  16    -0.372194617048E+02   -0.10417E-05   -0.90089E-05 25488   0.313E-01    0.285E-02
DAV:  17    -0.372194550206E+02    0.66842E-05   -0.72126E-06 22856   0.860E-02    0.189E-02
DAV:  18    -0.372194548699E+02    0.15072E-06   -0.45947E-07 11448   0.156E-02
   1 F= -.37219455E+02 E0= -.37219455E+02  d E =-.108543E-10  mag=     5.0000
  in kB      32.33475    32.33475    31.73084    -0.00000    -0.00000     0.00000
  external pressure =       32.13 kB  Pullay stress =        0.00 kB

Further known sources of error: forms, sites, paths or phases that the search missed.
